# A search for hops corrected by DFT for S2: HfMo3F22

Its self-consistent runs
| Program | Functional | Cutoff (eV) | Cell | Å³/atom | k-points | Energy (eV) | Pressure (GPa) | Largest force (eV/Å) |
| --- | --- | --- | --- | --- | --- | --- | --- | --- |
| VASP | r2scan+rvv10 | 600 | Hf4Mo12F89 | 13.415 | 1 | −1063.92714 | 0.747 | 1.1853 |
| VASP | r2scan+rvv10 | 600 | Hf4Mo12F89 | 13.415 | 1 | −1064.12429 | 0.093 | 0.5158 |
| VASP | r2scan+rvv10 | 600 | Hf4Mo12F89 | 13.415 | 1 | −1064.18645 | 0.059 | 0.2796 |
| VASP | r2scan+rvv10 | 600 | Hf4Mo12F89 | 13.415 | 1 | −1064.22799 | 0.138 | 0.2348 |
| VASP | r2scan+rvv10 | 600 | Hf4Mo12F89 | 13.415 | 1 | −1063.90446 | 0.539 | 1.7148 |
| VASP | r2scan+rvv10 | 600 | Hf4Mo12F89 | 13.415 | 1 | −1064.14539 | 0.129 | 0.4734 |
| VASP | r2scan+rvv10 | 600 | Hf4Mo12F89 | 13.415 | 1 | −1064.18228 | 0.096 | 0.3785 |
| VASP | r2scan+rvv10 | 600 | Hf4Mo12F89 | 13.415 | 1 | −1064.20955 | 0.236 | 0.3214 |
| VASP | r2scan+rvv10 | 600 | Hf4Mo12F89 | 13.415 | 1 | −1063.81814 | 0.531 | 1.5223 |
| VASP | r2scan+rvv10 | 600 | Hf4Mo12F89 | 13.415 | 1 | −1064.05656 | 0.118 | 0.6217 |
| VASP | r2scan+rvv10 | 600 | Hf4Mo12F89 | 13.415 | 1 | −1064.11123 | 0.174 | 0.6212 |
| VASP | r2scan+rvv10 | 600 | Hf4Mo12F89 | 13.415 | 1 | −1064.14237 | 0.129 | 0.4081 |
| VASP | r2scan+rvv10 | 600 | Hf4Mo12F89 | 13.415 | 1 | −1064.16768 | 0.200 | 0.4909 |
| VASP | r2scan+rvv10 | 600 | Hf4Mo12F89 | 13.415 | 1 | −1063.87892 | 0.800 | 2.0018 |
| VASP | r2scan+rvv10 | 600 | Hf4Mo12F89 | 13.415 | 1 | −1064.21032 | 0.166 | 0.5374 |
| VASP | r2scan+rvv10 | 600 | Hf4Mo12F89 | 13.415 | 1 | −1064.20772 | 0.049 | 0.5592 |
| VASP | r2scan+rvv10 | 600 | Hf4Mo12F89 | 13.415 | 1 | −1064.14009 | 0.188 | 0.5979 |
| VASP | r2scan+rvv10 | 600 | Hf4Mo12F89 | 13.415 | 1 | −1064.08263 | 0.296 | 0.7707 |
| VASP | r2scan+rvv10 | 600 | Hf4Mo12F89 | 13.415 | 1 | −1064.12354 | 0.347 | 1.0204 |
| VASP | r2scan+rvv10 | 600 | Hf4Mo12F89 | 13.415 | 1 | −1064.23115 | 0.240 | 0.2004 |
| VASP | r2scan+rvv10 | 600 | Hf4Mo12F89 | 13.415 | 1 | −1064.12465 | 0.036 | 0.3293 |
| VASP | r2scan+rvv10 | 600 | Hf4Mo12F89 | 13.415 | 1 | −1064.07766 | 0.040 | 0.2443 |
| VASP | r2scan+rvv10 | 600 | Hf4Mo12F89 | 13.415 | 1 | −1064.06908 | 0.288 | 0.2949 |
| VASP | r2scan+rvv10 | 600 | Hf4Mo12F89 | 13.415 | 1 | −1063.93684 | 0.226 | 0.3398 |
